# Thermal expansion and heat capacity: Fr3Pd5, polymorph S128

Fr3Pd5 is treated as an alloy, with no charges.

Thermal expansion and heat capacity of polymorph S128, from harmonic phonons in PET-MAD
| At 300 K | Value | Error bar | The bar covers |
| --- | --- | --- | --- |
| Volume expansion, first order (10⁻⁶/K) | 31.6 | ±4.4 | supercell, mesh and strain; the potential against DFT |
| Grüneisen parameter, αBV/Cv | 0.70 | ±0.04 | supercell, mesh and strain; the potential against DFT |
| Cp (J/(K mol of atoms)) | 25.32 | ±0.25 | supercell, mesh and strain; the expansion's bar |
| Vibrational entropy (J/(K mol of atoms)) | 48.87 | ±1.07 | supercell, mesh and strain; the potential against DFT |
| Static bulk modulus (GPa) | 23.9 | ±2.0 | supercell, mesh and strain; the potential against DFT |
| Cp (J/(g K)) | 0.169 | ±0.002 | supercell, mesh and strain; the expansion's bar |
| Debye temperature of the hot limit, from the mean square frequency (K) | 215 | not calculated | nothing |

Linear expansion of S128 at 300 K, to first order (10⁻⁶/K)
| Run | Along a | Along b | Along c | Least principal value | Middle | Greatest |
| --- | --- | --- | --- | --- | --- | --- |
| Main | 13.9 | 2.9 | 1.0 | −55.7 | 13.5 | 73.8 |
| Repeated with other settings | 14.3 | 8.5 | 0.1 | −43.2 | 13.6 | 63.9 |

Against temperature
| T (K) | Volume expansion, first order (10⁻⁶/K) | Volume expansion, quasi-harmonic over volume (10⁻⁶/K) | Cp, first order (J/(g K)) | Bulk modulus, quasi-harmonic over volume (GPa) |
| --- | --- | --- | --- | --- |
| 100 | 25.3 | none | 0.139 | none |
| 200 | 30.4 | none | 0.162 | none |
| 300 | 31.6 | none | 0.169 | none |
| 400 | 32.1 | none | 0.173 | none |

Sources of the error bar on the first-order volume expansion of S128, added in quadrature
| Source | Arithmetic | Change (10⁻⁶/K) |
| --- | --- | --- |
| supercell, mesh and strain | 34.25 − 31.61 | 2.64 |
| the potential against DFT | 31.61 × (1.09²/1.07 − 1) | 3.49 |

Limits and warnings
No bar covers anharmonicity beyond the quasi-harmonic level or the functional's error. The test against DFT enters only as overall ratios of the forces in a fixed cell, and strains nothing, so the potential's error can be far over these bars, most of all in the bulk modulus.
For S128 the route over volume gave too little to compare with, so the expansion's bar lacks the two theories' difference, which may be its largest part.
For these phonons DFT's structure of S128 was relaxed afresh in PET-MAD, which changed it by 6.3% in volume and up to 0.42 Å in an atom's place. The phonons are those of the result, which can differ from the search's structure too.
For Fr in S128 52% of the rms force isn't harmonic at 300 K, so that element's motion is rough from there.
Values above room temperature assume that the phase survives. The electrons' heat capacity is left out.

Potential
The potential here is PET-MAD (pet-mad-s v1.6.0), an open one that learned r²SCAN and covers these elements. It has no spin–orbit coupling, and no bar covers that. Fr is given a mass of 223.02, and the heat and damage of radioactive decay are left out.

Wall time and hardware
The relaxation and the phonons at rest, under strain and at each volume, with their tests, in PET-MAD, for S128 (16 atoms in the cell): 314 s on 60 CPU cores, of which the potential used 32.
